# A search for the first reaction for S370: Hg3Bi5Cl28

Its self-consistent runs, the preliminary ones and those for corrections included. Energies and band edges depend on the cutoff and k-points, and different programs and functionals share no zero
| Program | Functional | Cutoff (eV) | Cell | Å³/atom | k-points | Energy (eV) | Pressure (GPa) | Largest force (eV/Å) |
| --- | --- | --- | --- | --- | --- | --- | --- | --- |
| VASP | r2scan+rvv10 (spin) | 500 | Cl4 | 29.159 | 15 | −23.65406 |  | 0.0891 |
| VASP | r2scan+rvv10 | 600 | Cl4 | 25.712 | 12 | −23.71812 | 0.001 | 0.0038 |
| VASP | r2scan+rvv10 | 600 | Cl4 | 25.576 | 12 | −23.72197 | 0.000 | 0.0074 |
| VASP | r2scan+rvv10 | 600 | Cl4 | 25.576 | 42 | −23.72262 | 0.094 | 0.0053 |
| VASP | r2scan+rvv10 (spin) | 500 | Bi2Cl6 | 27.472 | 11 | −159.80792 |  | 0.0379 |
| VASP | r2scan+rvv10 | 600 | Bi2Cl6 | 25.738 | 8 | −159.85771 | 0.055 | 0.0153 |
| VASP | r2scan+rvv10 | 600 | Bi2Cl6 | 25.738 | 28 | −159.86136 | 0.116 | 0.0211 |
| VASP | r2scan+rvv10 (spin) | 500 | Hg4Cl8 | 28.817 | 8 | −250.47770 |  | 0.0342 |
| VASP | r2scan+rvv10 | 600 | Hg4Cl8 | 26.480 | 6 | −250.61967 | 0.037 | 0.0074 |
| VASP | r2scan+rvv10 | 600 | Hg4Cl8 | 26.524 | 6 | −250.61997 | 0.015 | 0.0015 |
| VASP | r2scan+rvv10 | 600 | Hg4Cl8 | 26.524 | 22 | −250.64598 | 0.061 | 0.0121 |
| VASP | r2scan+rvv10 | 600 | O1H2 | 650.000 | 1 | −15.06425 | −0.002 | 0.0013 |
| VASP | r2scan+rvv10 | 600 | O1H2 | 650.000 | 1 | −15.06426 | −0.002 | 0.0012 |
| VASP | r2scan+rvv10 (spin) | 500 | H24O12 | 7.553 | 6 | −189.25167 |  | 0.1471 |
| VASP | r2scan+rvv10 | 600 | H24O12 | 7.623 | 6 | −189.36404 | 0.038 | 0.0118 |
| VASP | r2scan+rvv10 | 600 | H24O12 | 7.623 | 16 | −189.36405 | −0.232 | 0.0119 |
| VASP | r2scan+rvv10 (spin) | 500 | H24O12 | 7.799 | 6 | −189.14530 |  | 0.1302 |
| VASP | r2scan+rvv10 | 600 | H24O12 | 7.701 | 6 | −189.29033 | 0.054 | 0.0072 |
| VASP | r2scan+rvv10 | 600 | H24O12 | 7.701 | 18 | −189.29000 | −0.189 | 0.0077 |
| VASP | r2scan+rvv10 (spin) | 500 | H8O4 | 6.227 | 12 | −63.04217 |  | 0.1829 |
| VASP | r2scan+rvv10 | 600 | H8O4 | 6.065 | 12 | −63.09342 | 0.128 | 0.0228 |
| VASP | r2scan+rvv10 | 600 | H8O4 | 6.065 | 40 | −63.09315 | −0.150 | 0.0230 |
| VASP | r2scan+rvv10 (spin) | 500 | Bi2H44Cl12O20 | 12.080 | 5 | −530.64552 |  | 0.5272 |
| VASP | r2scan+rvv10 (spin) | 600 | Bi2H44Cl12O20 | 11.274 | 5 | −531.26521 | −0.003 | 0.0339 |
| VASP | r2scan+rvv10 | 500 | Bi2H44Cl12O20 | 11.274 | 6 | −530.88535 |  | 0.1028 |
| VASP | r2scan+rvv10 (spin) | 500 | Bi2H44Cl12O20 | 11.274 | 6 | −531.06306 |  | 0.1011 |
| VASP | r2scan+rvv10 (spin) | 600 | Bi2H44Cl12O20 | 11.274 | 13 | −531.26586 | −0.072 | 0.0343 |
| VASP | r2scan+rvv10 (spin) | 500 | Bi2Cl6 | 25.222 | 12 | −159.81692 |  | 0.1250 |
| VASP | r2scan+rvv10 | 600 | Bi2Cl6 | 25.045 | 8 | −159.82542 | 0.109 | 0.0078 |
| VASP | r2scan+rvv10 | 600 | Bi2Cl6 | 25.045 | 28 | −159.83935 | 0.067 | 0.0140 |
| VASP | r2scan+rvv10 (spin) | 500 | H14Cl2O6 | 9.798 | 10 | −116.42924 |  | 0.1482 |
| VASP | r2scan+rvv10 | 600 | H14Cl2O6 | 9.230 | 10 | −116.52120 | −0.002 | 0.0245 |
| VASP | r2scan+rvv10 | 600 | H14Cl2O6 | 9.230 | 33 | −116.52137 | −0.113 | 0.0248 |
